# Powder patterns and thermal motion: DyZnBi2Cl11, polymorph S70

DFT here is VASP in r²SCAN+rVV10.

The nominal charges in DyZnBi2Cl11 are Dy +3, Zn +2, Bi +3 and Cl -1.

Conventional cell of polymorph S70 at 300 K, from DFT's static cell and the learned potential's expansion by zero-point and thermal motion together
| Space group | a (Å) | b | c | α (°) | β | γ |
| --- | --- | --- | --- | --- | --- | --- |
| P1 | 3.863 | 12.222 | 16.827 | 86.0 | 90.0 | 90.2 |

Its highest X-ray peaks from 2θ = 3.1° to 70°, simulated for a wavelength of 1.5406 Å and lines 0.12° wide, each given by the reflection that adds the most at its top
| h k l | d (Å) | 2θ (°) | Peak's height (highest = 100) |
| --- | --- | --- | --- |
| 0 2 0 | 6.097 | 14.52 | 100 |
| 0 0 4 | 4.197 | 21.15 | 29 |
| 0 2 4 | 3.574 | 24.89 | 20 |
| −1 1 2 | 3.401 | 26.18 | 21 |
| 0 2 −4 | 3.350 | 26.59 | 32 |
| 1 3 −2 | 2.616 | 34.25 | 20 |

Mean square displacements in S70 at 300 K, in the learned potential (Å²)
| Cl | Zn | Dy | Bi |
| --- | --- | --- | --- |
| 0.0216 | 0.0244 | 0.0133 | 0.0215 |

Limits and warnings
Texture, absorption, anomalous scattering and diffuse scattering are left out.
The peaks' angles have no error bar, since the learned potential's relaxed structure is too far from DFT's for their lines to be compared.
Neutrons are strongly absorbed by natural Dy, and that absorption is left out.
For these phonons DFT's structure of S70 was relaxed afresh in the learned potential, which changed it by 0.3% in volume and up to 0.34 Å in an atom's place. Only the thermal motion and expansion come from the result, which can differ from the search's structure too.
With the force constants interpolated between the supercell's own wave vectors, S70 has imaginary modes down to 0.26i THz, which are left out of any sum that meets them. At q = (0, −1/2, 0) in the conventional cell's reciprocal axes, interpolation gives 0.26i THz, and a supercell that holds that wave vector gives 0.25 THz. So that mode is an artefact of the interpolation.
In S70 47% of the rms force at 600 K isn't harmonic, so its values at that temperature and above are rough.
For Bi in S70 42% of the rms force isn't harmonic at 300 K, so that element's motion is rough from there.
No separate long-range electric term is added to the phonons, so the splitting of longitudinal from transverse optical modes is missing at Γ and rough near it.




Further known sources of error: the mesh of k-points or wave vectors; the form of the fit or interpolation.